# Inelastic neutron scattering: CsNa5O3, polymorph S3

The nominal charges in CsNa5O3 are Cs +1, Na +1 and O -2.

Inelastic neutron scattering of polymorph S3: peaks of a powder's coherent one-phonon spectrum at 20 K, from the learned potential's phonons, averaged over Q from 2 to 10 1/Å
A peak is a bin, 0.74 meV wide, that stands over three combined standard errors above the dip between it and any higher one. The search starts after the first bin that lies wholly above 0.1 THz, and at most the ten highest are listed.
| Energy (meV) | THz | S (fm² per meV and atom) | Standard error of S over ten batches of directions |
| --- | --- | --- | --- |
| 9.2 | 2.23 | 0.0699 | ±0.0035 |
| 15.1 | 3.66 | 0.1010 | ±0.0047 |
| 19.6 | 4.73 | 0.0633 | ±0.0027 |
| 21.8 | 5.27 | 0.0503 | ±0.0029 |
| 26.2 | 6.34 | 0.0467 | ±0.0022 |
| 31.4 | 7.59 | 0.1090 | ±0.0035 |
| 35.8 | 8.66 | 0.1542 | ±0.0062 |
| 40.2 | 9.73 | 0.0598 | ±0.0033 |
| 43.9 | 10.62 | 0.0292 | ±0.0016 |
| 46.2 | 11.16 | 0.0344 | ±0.0024 |

Limits and warnings
The bars cover the sampling alone. Incoherent scattering, absorption, scattering by several phonons and the modes' widths are left out, as is which Q and E an instrument can reach.
With the force constants interpolated between the supercell's own wave vectors, S3 has imaginary modes down to 0.26i THz, which are left out of any sum that meets them. At q = (0, 0, 1/2) in the conventional cell's reciprocal axes, interpolation gives 0.26i THz, and a supercell that holds that wave vector gives 0.25 THz. So that mode is an artefact of the interpolation.
In S3 46% of the rms force at 600 K isn't harmonic, so its values at that temperature and above are rough.
No separate long-range electric term is added to the phonons, so the splitting of longitudinal from transverse optical modes is missing at Γ and rough near it.

Wall time and hardware
The phonons, the pair distributions and the neutron spectra together, in the learned potential, for S3 (18 atoms in the cell): 24 s on one H100 and 20 CPU cores, both shared with up to five other calculations.
